# Inelastic neutron scattering: Li4Fe2SnBr14, polymorph S271

The nominal charges in Li4Fe2SnBr14 are Li +1, Fe +3, Sn +4 and Br -1.

Inelastic neutron scattering of polymorph S271: peaks of a powder's coherent one-phonon spectrum at 20 K, from the learned potential's phonons, averaged over Q from 2 to 10 1/Å
A peak is a bin, 0.53 meV wide, that stands over three combined standard errors above the dip between it and any higher one. The search starts after the first bin that lies wholly above 0.1 THz, and at most the ten highest are listed.
| Energy (meV) | THz | S (fm² per meV and atom) | Standard error of S over ten batches of directions |
| --- | --- | --- | --- |
| 5.0 | 1.22 | 0.5232 | ±0.0136 |
| 6.6 | 1.61 | 0.4120 | ±0.0093 |
| 7.7 | 1.86 | 0.3991 | ±0.0050 |
| 10.4 | 2.51 | 0.2856 | ±0.0056 |
| 12.5 | 3.02 | 0.2365 | ±0.0040 |
| 18.9 | 4.56 | 0.0479 | ±0.0020 |
| 23.6 | 5.72 | 0.0909 | ±0.0014 |
| 25.2 | 6.10 | 0.0658 | ±0.0011 |
| 39.1 | 9.44 | 0.0609 | ±0.0018 |
| 40.1 | 9.70 | 0.0500 | ±0.0016 |

Limits and warnings
The bars cover the sampling alone. Incoherent scattering, absorption, scattering by several phonons and the modes' widths are left out, as is which Q and E an instrument can reach.
For these phonons DFT's structure of S271 was relaxed afresh in the learned potential, which changed it by −2.1% in volume and up to 0.41 Å in an atom's place. The phonons are those of the result, which can differ from the search's structure too.
With the force constants interpolated between the supercell's own wave vectors, S271 has imaginary modes down to 0.28i THz, which are left out of any sum that meets them. At q = (0, 1/2, 1/2) in the conventional cell's reciprocal axes, interpolation gives 0.27i THz, and a supercell that holds that wave vector gives 0.18 THz. So that mode is an artefact of the interpolation.
In S271 51% of the rms force at 600 K isn't harmonic, so its values at that temperature and above are rough.
For Li in S271 63% of the rms force isn't harmonic at 300 K, so that element's motion is rough from there.
No separate long-range electric term is added to the phonons, so the splitting of longitudinal from transverse optical modes is missing at Γ and rough near it.
The potential has no spins, and magnetic scattering is left out.

Wall time and hardware
The phonons, the pair distributions and the neutron spectra together, in the learned potential, for S271 (21 atoms in the cell): 8 s on one H100 and 20 CPU cores, both shared with up to five other calculations.
